# A search for the voltage window for S2: La2Cr5O18

Its self-consistent runs, the preliminary ones and those for corrections included. Energies and band edges depend on the cutoff and k-points, and different programs and functionals share no zero
| Program | Functional | Cutoff (eV) | Cell | Å³/atom | k-points | Energy (eV) | Pressure (GPa) | Largest force (eV/Å) |
| --- | --- | --- | --- | --- | --- | --- | --- | --- |
| VASP | r2scan+rvv10 (spin) | 500 | O8 | 12.975 | 12 | −45.84282 |  | 0.6843 |
| VASP | r2scan+rvv10 (spin) | 600 | O8 | 16.454 | 12 | −46.56325 | 0.070 | 0.0352 |
| VASP | r2scan+rvv10 (spin) | 600 | O8 | 16.393 | 9 | −46.56359 | 0.007 | 0.0042 |
| VASP | r2scan+rvv10 | 500 | O8 | 16.393 | 9 | −40.87265 |  | 0.2181 |
| VASP | r2scan+rvv10 (spin) | 500 | O8 | 16.393 | 9 | −46.54343 |  | 0.1065 |
| VASP | r2scan+rvv10 (spin) | 500 | O8 | 16.393 | 9 | −46.54144 |  | 0.0978 |
| VASP | r2scan+rvv10 (spin) | 500 | O16 | 16.393 | 9 | −93.06972 |  | 0.0945 |
| VASP | r2scan+rvv10 (spin) | 500 | O16 | 16.393 | 10 | −93.08538 |  | 0.0902 |
| VASP | r2scan+rvv10 (spin) | 600 | O8 | 16.393 | 26 | −46.56325 | −0.108 | 0.0045 |
| VASP | r2scan+rvv10 (spin) | 500 | O8 | 12.975 | 24 | −45.84319 |  | 0.6848 |
| VASP | r2scan+rvv10 (spin) | 500 | O8 | 12.975 | 24 | −46.15198 |  | 0.6853 |
| VASP | r2scan+rvv10 (spin) | 500 | O16 | 12.975 | 22 | −92.15458 |  | 0.7489 |
| VASP | r2scan+rvv10 (spin) | 500 | Cr2O4 | 9.446 | 15 | −69.44684 |  | 0.5802 |
| VASP | r2scan+rvv10 (spin) | 600 | Cr2O4 | 9.347 | 24 | −69.55404 | 0.159 | 0.0104 |
| VASP | r2scan+rvv10 | 500 | Cr2O4 | 9.347 | 36 | −67.06453 |  | 0.4733 |
| VASP | r2scan+rvv10 (spin) | 500 | Cr2O4 | 9.347 | 36 | −69.50842 |  | 0.0402 |
| VASP | r2scan+rvv10 (spin) | 500 | Cr2O4 | 9.347 | 36 | −69.07031 |  | 0.0189 |
| VASP | r2scan+rvv10 (spin) | 500 | Cr4O8 | 9.347 | 27 | −138.33828 |  | 0.5509 |
| VASP | r2scan+rvv10 (spin) | 500 | Cr2O4 | 9.347 | 36 | −69.50250 |  | 0.0164 |
| VASP | r2scan+rvv10 (spin) | 500 | Cr4O8 | 9.347 | 28 | −138.38355 |  | 0.1858 |
| VASP | r2scan+rvv10 (spin) | 500 | Cr4O8 | 9.347 | 20 | −138.32255 |  | 0.5491 |
| VASP | r2scan+rvv10 (spin) | 500 | Cr2O4 | 10.667 | 33 | −68.79815 |  | 0.2760 |
| VASP | r2scan+rvv10 (spin) | 500 | Cr2O4 | 10.667 | 33 | −68.33418 |  | 0.6252 |
| VASP | r2scan+rvv10 (spin) | 500 | Cr4O8 | 10.667 | 18 | −136.88034 |  | 0.5671 |
| VASP | r2scan+rvv10 (spin) | 600 | Cr4O8 | 9.329 | 15 | −138.52762 | 0.013 | 0.0085 |
| VASP | r2scan+rvv10 (spin) | 600 | Cr2O4 | 9.347 | 90 | −69.55144 | 0.165 | 0.0389 |
| VASP | r2scan+rvv10 (spin) | 600 | Cr4O8 | 9.329 | 50 | −138.52613 | 0.019 | 0.0126 |
| VASP | r2scan+rvv10 (spin) | 500 | La4Cr2O12 | 14.199 | 9 | −274.66912 |  | 0.3532 |
| VASP | r2scan+rvv10 | 600 | La4Cr2O12 | 14.051 | 7 | −274.71534 | 0.109 | 0.0179 |
| VASP | r2scan+rvv10 | 600 | La4Cr2O12 | 14.051 | 35 | −274.71527 | 0.309 | 0.0174 |
| VASP | r2scan+rvv10 (spin) | 500 | Cr2O4 | 9.441 | 15 | −69.49959 |  | 0.0066 |
| VASP | r2scan+rvv10 (spin) | 600 | Cr2O4 | 9.351 | 24 | −69.55397 | 0.070 | 0.0089 |
| VASP | r2scan+rvv10 | 500 | Cr2O4 | 9.351 | 36 | −67.06225 |  | 0.4787 |
| VASP | r2scan+rvv10 (spin) | 500 | Cr2O4 | 9.351 | 36 | −69.50835 |  | 0.0331 |
| VASP | r2scan+rvv10 (spin) | 500 | Cr2O4 | 9.351 | 36 | −69.07006 |  | 0.0234 |
| VASP | r2scan+rvv10 (spin) | 500 | Cr4O8 | 9.351 | 18 | −138.33702 |  | 0.5544 |
| VASP | r2scan+rvv10 (spin) | 500 | Cr2O4 | 9.351 | 36 | −69.50260 |  | 0.0087 |
| VASP | r2scan+rvv10 (spin) | 500 | Cr4O8 | 9.351 | 28 | −138.38333 |  | 0.1787 |
| VASP | r2scan+rvv10 (spin) | 500 | Cr4O8 | 9.351 | 20 | −138.32241 |  | 0.5362 |
| VASP | r2scan+rvv10 (spin) | 500 | Cr2O4 | 10.671 | 33 | −68.79477 |  | 0.2729 |
| VASP | r2scan+rvv10 (spin) | 500 | Cr2O4 | 10.671 | 33 | −68.33126 |  | 0.6326 |
| VASP | r2scan+rvv10 (spin) | 500 | Cr4O8 | 10.671 | 18 | −136.87305 |  | 0.5642 |
| VASP | r2scan+rvv10 (spin) | 600 | Cr2O4 | 9.351 | 90 | −69.55148 | 0.059 | 0.0321 |
| VASP | r2scan+rvv10 (spin) | 500 | La2Cr2O8 | 15.032 | 6 | −171.89046 |  | 0.1850 |
| VASP | r2scan+rvv10 (spin) | 600 | La2Cr2O8 | 14.815 | 6 | −171.94965 | 0.084 | 0.0098 |
| VASP | r2scan+rvv10 (spin) | 600 | La2Cr2O8 | 14.815 | 22 | −171.95066 | 0.092 | 0.0097 |
| VASP | r2scan+rvv10 | 500 | La2Cr2O8 | 14.815 | 9 | −171.14293 |  | 0.2483 |
| VASP | r2scan+rvv10 (spin) | 500 | La2Cr2O8 | 14.815 | 9 | −171.91254 |  | 0.0075 |
| VASP | r2scan+rvv10 (spin) | 500 | La2Cr2O8 | 14.815 | 9 | −171.93600 |  | 0.0214 |
| VASP | r2scan+rvv10 (spin) | 500 | La4Cr4O16 | 14.815 | 14 | −343.83373 |  | 0.0179 |
| VASP | r2scan+rvv10 (spin) | 500 | La2Cr2O8 | 14.815 | 13 | −171.90978 |  | 0.0078 |
| VASP | r2scan+rvv10 (spin) | 500 | La2Cr2O8 | 16.906 | 13 | −170.45986 |  | 1.6157 |
| VASP | r2scan+rvv10 (spin) | 500 | La2Cr2O8 | 16.906 | 13 | −170.40031 |  | 1.5952 |
| VASP | r2scan+rvv10 (spin) | 500 | La4Cr4O16 | 16.906 | 14 | −341.03152 |  | 1.6682 |
| VASP | r2scan+rvv10 (spin) | 600 | La2Cr2O8 | 14.815 | 18 | −171.97441 | 0.001 | 0.0178 |
| VASP | r2scan+rvv10 (spin) | 500 | Li8Cr8O28 | 12.017 | 6 | −413.57593 |  | 0.5898 |
| VASP | r2scan+rvv10 | 600 | Li8Cr8O28 | 11.202 | 4 | −414.15786 | −0.054 | 0.0245 |
| VASP | r2scan+rvv10 | 600 | Li8Cr8O28 | 11.202 | 17 | −414.15627 | −0.074 | 0.0225 |
| VASP | r2scan+rvv10 (spin) | 500 | Cr2O6 | 15.388 | 14 | −80.70137 |  | 0.6611 |
| VASP | r2scan+rvv10 | 600 | Cr2O6 | 13.752 | 12 | −80.84548 | 0.006 | 0.0144 |
| VASP | r2scan+rvv10 | 600 | Cr2O6 | 13.750 | 12 | −80.84603 | −0.017 | 0.0023 |
| VASP | r2scan+rvv10 | 600 | Cr2O6 | 13.750 | 40 | −80.84599 | −0.045 | 0.0028 |
| VASP | r2scan+rvv10 (spin) | 500 | Cr2O6 | 15.388 | 32 | −80.69974 |  | 0.6606 |
| VASP | r2scan+rvv10 (spin) | 500 | Cr2O6 | 15.388 | 32 | −80.69974 |  | 0.6578 |
| VASP | r2scan+rvv10 | 500 | Cr2O6 | 13.750 | 14 | −80.79519 |  | 0.0314 |
| VASP | r2scan+rvv10 (spin) | 500 | Cr4O12 | 15.388 | 22 | −161.42818 |  | 0.6687 |
| VASP | r2scan+rvv10 (spin) | 500 | Li8Cr16O52 | 15.554 | 3 | −735.53833 |  | 0.7368 |
| VASP | r2scan+rvv10 | 600 | Li8Cr16O52 | 13.800 | 3 | −736.87908 | 0.013 | 0.0387 |
| VASP | r2scan+rvv10 | 600 | Li8Cr16O52 | 13.800 | 10 | −736.87894 | 0.002 | 0.0381 |
| VASP | r2scan+rvv10 (spin) | 500 | Li4Cr4O14 | 13.058 | 9 | −206.85701 |  | 0.4272 |
| VASP | r2scan+rvv10 | 600 | Li4Cr4O14 | 12.621 | 6 | −207.03392 | −0.107 | 0.0247 |
| VASP | r2scan+rvv10 | 600 | Li4Cr4O14 | 12.621 | 24 | −207.03533 | −0.246 | 0.0252 |
| VASP | r2scan+rvv10 (spin) | 500 | Li12Cr6O24 | 12.686 | 6 | −376.55253 |  | 0.2661 |
| VASP | r2scan+rvv10 | 600 | Li12Cr6O24 | 12.292 | 4 | −376.80303 | −0.002 | 0.0077 |
| VASP | r2scan+rvv10 | 600 | Li12Cr6O24 | 12.292 | 12 | −376.80164 | −0.053 | 0.0203 |
